# The study of a defect in HSE06 for S3: TlPd2Cl5

Its self-consistent runs, the preliminary ones and those for corrections included. Energies and band edges depend on the cutoff and k-points, and different programs and functionals share no zero. A gap that is reported also takes in k-points off these meshes
| Program | Functional | Cutoff (eV) | Cell | Å³/atom | k-points | Energy (eV) | Band edges on its mesh (eV) | Pressure (GPa) | Largest force (eV/Å) |
| --- | --- | --- | --- | --- | --- | --- | --- | --- | --- |
| Our DFT code | r2scan+rvv10 | 500 | Tl2Pd4Cl10 | 23.811 | 18 | −61688.45669 | 5.4531 6.5808 | 0.016 | 0.0285 |
| Our DFT code | r2scan+rvv10 | 500 | Tl2Pd4Cl10 | 23.782 | 18 | −61688.45722 | 5.4642 6.5903 | 0.000 | 0.0004 |
| Our DFT code | r2scan+rvv10 | 500 | Tl2Pd4Cl10 | 23.782 | 61 | −61688.45729 | 5.4513 6.5390 | 0.000 | 0.0005 |
| Our DFT code | r2scan (the frozen core as stored) | 500 | Tl2Pd4Cl10 | 23.782 | 18 | −61708.16487 | 5.4747 6.6103 | 1.039 | 0.0217 |
| Our DFT code | r2scan (the frozen core as stored) | 500 | Tl2Pd4Cl10 | 23.782 | 61 | −61708.16493 | 5.4620 6.5571 | 1.039 | 0.0218 |
| Our DFT code | r2scan (the frozen core as stored) | 500 | Tl2Pd4Cl10 | 23.782 | 61 | −61708.16493 | 5.4620 6.5571 |  |  |
| Our DFT code | hse06 (the frozen core as stored) | 500 | Tl2Pd4Cl10 | 23.782 | 14 | −61609.12583 | 4.7531 7.0567 |  |  |
| Our DFT code | r2scan (the frozen core as stored) | 500 | Tl2Pd4Cl10 | 23.782 | 31 | −61708.16494 | 5.4705 6.5711 | 1.039 | 0.0218 |
| VASP | r2scan | 330 | Tl2Pd4Cl10 | 23.782 | 31 | −271.26412 |  | 0.721 | 0.0371 |
| VASP | r2scan+rvv10 | 330 | Tl2Pd4Cl10 | 23.782 | 31 | −267.20332 |  | −0.241 | 0.0169 |
| Our DFT code | r2scan | 500 | Tl2Pd4Cl10 | 23.782 | 18 | −61708.18905 | 5.4788 6.6156 | 1.063 | 0.0183 |
| Our DFT code | r2scan | 500 | Tl2Pd4Cl10 | 23.782 | 61 | −61708.18911 | 5.4659 6.5623 | 1.063 | 0.0183 |
| Our DFT code | r2scan | 500 | Tl2Pd4Cl10 | 23.782 | 18 | −61708.18905 | 5.4788 6.6155 |  |  |
| Our DFT code | r2scan | 500 | Tl2Pd4Cl10 | 23.782 | 18 | −61708.18905 | 5.4788 6.6156 |  |  |
| Our DFT code | r2scan | 500 | Tl2Pd4Cl10 | 23.782 | 37 | −61708.18909 | 5.4749 6.6079 |  |  |

Its other runs
| Program | Run | Functional | Cutoff or basis | Atoms | k-mesh | Charge | Energy (eV) | Levels round the gap (eV) |
| --- | --- | --- | --- | --- | --- | --- | --- | --- |
| VASP | supercell | pbesol | 300 eV | 48 | one point |  | −176.51972 | 2.409 2.461 3.490 3.675 |
| VASP | supercell | pbesol | 300 eV | 47 | one point | +1 | −175.49523 | 2.270 2.318 2.717 3.398 |
| VASP | supercell | pbesol | 300 eV | 47 | one point | +1 | −174.64838 | 2.271 2.362 2.693 3.269 |
| VASP | supercell | pbesol | 300 eV | 47 | one point | +1 | −174.78368 | 2.202 2.342 2.796 3.034 |
| VASP | supercell | pbesol | 300 eV | 47 | one point | -1 | −169.46953 | 2.723 3.176 3.427 3.552 |
| VASP | supercell | pbesol | 300 eV | 47 | one point |  | −172.71353 | 2.479 2.850 3.394 3.545; 2.308 2.653 3.276 3.463 |
| VASP | supercell | pbesol | 300 eV | 47 | one point |  | −172.71463 | 2.485 2.852 3.391 3.541; 2.307 2.654 3.274 3.460 |
| VASP | supercell | pbesol | 300 eV | 47 | one point |  | −172.71358 | 2.472 2.852 3.393 3.544; 2.307 2.641 3.275 3.464 |
| VASP | supercell | r2scan+rvv10 | 330 eV | 48 | one point |  | −801.62147 | 2.499 2.539 3.739 3.913 |
| VASP | supercell | r2scan+rvv10 | 330 eV | 47 | one point | +1 | −796.49460 | 2.354 2.403 2.859 3.642 |
| VASP | supercell | r2scan+rvv10 | 330 eV | 47 | one point | -1 | −790.06234 | 2.867 3.407 3.661 3.769 |
| VASP | supercell | r2scan+rvv10 | 330 eV | 47 | one point |  | −793.68443 | 2.501 2.827 3.625 3.764; 2.385 2.838 3.573 3.736 |
| VASP | supercell | pbesol | 300 eV | 48 | one point |  | −176.51732 | 2.409 2.460 3.493 3.678 |
| VASP | supercell | hse06 | 330 eV | 47 | one point | +1 | −200.74477 | 1.578 1.648 3.059 4.126 |
| VASP | supercell | hse06 | 330 eV | 48 | one point |  | −202.25339 | 1.683 1.760 4.207 4.394 |
| VASP | supercell | hse06 | 330 eV | 47 | one point |  | −198.06507 | 1.801 2.265 4.074 4.209; 1.651 2.125 4.041 4.194 |
